# Thermal expansion and heat capacity: Sm4Au3Br11, polymorph S1

The nominal charges in Sm4Au3Br11 are Sm +2, Au +1 and Br -1.

Thermal expansion and heat capacity of polymorph S1, from harmonic phonons in the learned potential
| At 300 K | Value | Error bar | The bar covers |
| --- | --- | --- | --- |
| Volume expansion, first order (10⁻⁶/K) | 47.3 | ±8.3 | supercell, mesh and strain; the two theories |
| Volume expansion, quasi-harmonic over volume (10⁻⁶/K) | 55.1 | ±25.4 | the two theories; the fit's range |
| Grüneisen parameter, αBV/Cv | 0.82 | ±0.14 | supercell, mesh and strain; the two theories |
| Cp (J/(K mol of atoms)) | 24.74 | ±0.14 | supercell, mesh and strain; the expansion's bar |
| Vibrational entropy (J/(K mol of atoms)) | 45.36 | ±0.01 | supercell, mesh and strain |
| Static bulk modulus (GPa) | 24.1 | ±0.1 | supercell, mesh and strain |
| Bulk modulus, quasi-harmonic over volume (GPa) | 20.4 | ±3.9 | the fit's range |
| Cp (J/(g K)) | 0.215 | ±0.001 | supercell, mesh and strain; the expansion's bar |
| Debye temperature of the hot limit, from the mean square frequency (K) | 212 | not calculated | nothing |

Linear expansion of S1 at 300 K, to first order (10⁻⁶/K)
| Run | Along a | Along b | Along c | Least principal value | Middle | Greatest |
| --- | --- | --- | --- | --- | --- | --- |
| Main | 9.3 | 12.0 | 25.0 | 4.6 | 11.9 | 30.8 |
| Repeated with other settings | 11.0 | 11.8 | 25.3 | −4.1 | 17.7 | 30.7 |

Against temperature
| T (K) | Volume expansion, first order (10⁻⁶/K) | Volume expansion, quasi-harmonic over volume (10⁻⁶/K) | Cp, first order (J/(g K)) | Bulk modulus, quasi-harmonic over volume (GPa) |
| --- | --- | --- | --- | --- |
| 100 | 39.7 | 40.8 | 0.177 | 23.0 |
| 200 | 46.0 | 50.1 | 0.207 | 21.8 |
| 300 | 47.3 | 55.1 | 0.215 | 20.4 |
| 400 | 47.8 | 59.9 | 0.219 | 19.0 |
| 600 | 48.2 | none | 0.223 | none |
| 900 | 48.3 | none | 0.227 | none |

Sources of the error bar on the first-order volume expansion of S1, added in quadrature
| Source | Arithmetic | Change (10⁻⁶/K) |
| --- | --- | --- |
| supercell, mesh and strain | 44.32 − 47.32 | −3.00 |
| the two theories | 55.09 − 47.32 | 7.77 |

Limits and warnings
No bar covers anharmonicity beyond the quasi-harmonic level or the functional's error.
The potential has no spins, so magnetic order, its heat capacity and its coupling to the lattice are left out.
In S1 41% of the rms force at 600 K isn't harmonic, so its values at that temperature and above are rough.
No separate long-range electric term is added to the phonons, so the splitting of longitudinal from transverse optical modes is missing at Γ and rough near it.
Values above room temperature assume that the phase survives. The electrons' heat capacity is left out.

Wall time and hardware
The relaxation and the phonons at rest, under strain and at each volume, with their tests, in the learned potential, for S1 (36 atoms in the cell): 121 s on one H100 and 20 CPU cores, both shared with up to five other calculations.


The route over volume fits a parabola to the phonons' free energy and entropy. On the same volumes, other polynomials give:
| T (K) | Fit | Volume expansion (10⁻⁶/K) | Bulk modulus (GPa) |
| --- | --- | --- | --- |
| 400 | Parabola, as above | 59.9 | 19.0 |
| 400 | Cubic | 45.2 | 26.2 |
| 400 | Quartic | 42.6 | 25.8 |
So these quasi-harmonic values hang on the fit's order, which no bar covers. The higher orders also follow the noise more, so they
  don't replace the parabola's.